# The filling of voids for F3-1: K2AgPb3AuO6

Its self-consistent runs, the preliminary ones and those for corrections included. Energies and band edges depend on the cutoff and k-points, and different programs and functionals share no zero
| Program | Functional | Cutoff (eV) | Cell | Å³/atom | k-points | Energy (eV) | Pressure (GPa) | Largest force (eV/Å) |
| --- | --- | --- | --- | --- | --- | --- | --- | --- |
| VASP | r2scan+rvv10 (spin) | 500 | K2Ag1Pb3Au1O6 | 18.179 | 14 | −299.83830 |  | 0.0408 |
| VASP | r2scan+rvv10 | 600 | K2Ag1Pb3Au1O6 | 18.162 | 10 | −299.86228 | 0.021 | 0.0024 |
| VASP | r2scan+rvv10 (spin) | 500 | K2Ag1Pb3Au1O6H2 | 18.173 | 14 | −308.17053 |  | 0.6884 |
| VASP | r2scan+rvv10 | 600 | K2Ag1Pb3Au1O6H2 | 17.911 | 10 | −308.29085 | 0.010 | 0.0289 |
| VASP | r2scan+rvv10 (spin) | 500 | K2Ag1Pb3Au1O6H2 | 19.434 | 10 | −307.85990 |  | 2.1464 |
| VASP | r2scan+rvv10 | 600 | K2Ag1Pb3Au1O6H2 | 18.848 | 7 | −308.02771 | 0.001 | 0.0156 |
| VASP | r2scan+rvv10 (spin) | 500 | K2Ag1Pb3Au1O6H2 | 17.911 | 14 | −308.25222 |  | 0.0797 |
| VASP | r2scan+rvv10 | 600 | K2Ag1Pb3Au1O6H2 | 17.902 | 14 | −308.29205 | −0.012 | 0.0074 |
| VASP | r2scan+rvv10 | 600 | K2Ag1Pb3Au1O6H2 | 17.902 | 50 | −308.29277 | −0.062 | 0.0069 |
| VASP | r2scan+rvv10 (spin) | 500 | Ag1Au1 | 17.604 | 24 | −68.32530 |  | 0.0000 |
| VASP | r2scan+rvv10 | 600 | Ag1Au1 | 17.096 | 60 | −68.33997 | −0.061 | 0.0000 |
| VASP | r2scan+rvv10 (spin) | 500 | Ag1Au1 | 17.096 | 120 | −68.32110 |  | 0.0000 |
| VASP | r2scan+rvv10 | 500 | Ag1Au1 | 17.096 | 120 | −68.32110 |  | 0.0000 |
| VASP | r2scan+rvv10 | 600 | Ag1Au1 | 17.096 | 275 | −68.34628 | −0.111 | 0.0000 |
| VASP | r2scan+rvv10 (spin) | 500 | Pb2O2 | 21.230 | 15 | −127.69111 |  | 0.1246 |
| VASP | r2scan+rvv10 | 600 | Pb2O2 | 19.862 | 9 | −127.71699 | 0.053 | 0.0000 |
| VASP | r2scan+rvv10 | 600 | Pb2O2 | 19.862 | 39 | −127.71954 | 0.024 | 0.0107 |
| VASP | r2scan+rvv10 (spin) | 500 | K4Pb4O8 | 17.769 | 14 | −323.57803 |  | 0.0906 |
| VASP | r2scan+rvv10 | 600 | K4Pb4O8 | 17.159 | 7 | −323.61507 | 0.102 | 0.0186 |
| VASP | r2scan+rvv10 | 600 | K4Pb4O8 | 17.159 | 42 | −323.62171 | 0.092 | 0.0214 |
| VASP | r2scan+rvv10 (spin) | 500 | K2H6Pb1O6 | 10.917 | 10 | −146.40908 |  | 0.1508 |
| VASP | r2scan+rvv10 | 600 | K2H6Pb1O6 | 10.611 | 6 | −146.45842 | −0.015 | 0.0266 |
| VASP | r2scan+rvv10 | 600 | K2H6Pb1O6 | 10.611 | 30 | −146.46009 | −0.148 | 0.0260 |
| VASP | r2scan+rvv10 | 600 | K2Ag1Pb3Au1O6H2 | 17.902 | 19 | −308.29276 | −0.030 | 0.0068 |
